# A search for the first reaction for S2: HfMo3F22

Its self-consistent runs, the preliminary ones and those for corrections included. Energies and band edges depend on the cutoff and k-points, and different programs and functionals share no zero
| Program | Functional | Cutoff (eV) | Cell | Å³/atom | k-points | Energy (eV) | Pressure (GPa) | Largest force (eV/Å) |
| --- | --- | --- | --- | --- | --- | --- | --- | --- |
| VASP | r2scan+rvv10 (spin) | 500 | Hf4F16 | 11.810 | 11 | −317.80547 |  | 0.0531 |
| VASP | r2scan+rvv10 | 600 | Hf4F16 | 11.557 | 6 | −317.78259 | 0.008 | 0.0222 |
| VASP | r2scan+rvv10 | 600 | Hf4F16 | 11.557 | 32 | −317.78367 | 0.045 | 0.0213 |
| VASP | r2scan+rvv10 (spin) | 500 | Mo4F24 | 13.980 | 8 | −249.80265 |  | 0.0553 |
| VASP | r2scan+rvv10 | 600 | Mo4F24 | 13.336 | 6 | −249.78988 | −0.036 | 0.0077 |
| VASP | r2scan+rvv10 | 600 | Mo4F24 | 13.336 | 16 | −249.79214 | 0.004 | 0.0087 |
| VASP | r2scan+rvv10 (spin) | 500 | Hf6F24 | 12.062 | 8 | −476.41559 |  | 0.1046 |
| VASP | r2scan+rvv10 | 600 | Hf6F24 | 11.857 | 6 | −476.40001 | 0.163 | 0.0254 |
| VASP | r2scan+rvv10 | 600 | Hf6F24 | 11.857 | 21 | −476.40094 | 0.191 | 0.0243 |
| VASP | r2scan+rvv10 (spin) | 500 | O4F2 | 14.758 | 31 | −28.83843 |  | 0.2296 |
| VASP | r2scan+rvv10 | 600 | O4F2 | 12.357 | 26 | −28.93046 | −0.022 | 0.0283 |
| VASP | r2scan+rvv10 | 600 | O4F2 | 12.371 | 31 | −28.93087 | −0.011 | 0.0255 |
| VASP | r2scan+rvv10 | 600 | O4F2 | 12.371 | 158 | −28.93091 | −0.062 | 0.0248 |
| VASP | r2scan+rvv10 (spin) | 500 | Mo8O8F32 | 14.613 | 5 | −475.73958 |  | 0.2583 |
| VASP | r2scan+rvv10 | 600 | Mo8O8F32 | 13.992 | 4 | −475.67397 | 0.100 | 0.0321 |
| VASP | r2scan+rvv10 | 600 | Mo8O8F32 | 13.992 | 17 | −475.67705 | 0.097 | 0.0324 |
| VASP | r2scan+rvv10 (spin) | 500 | Hf8F32 | 11.915 | 6 | −635.57654 |  | 0.0982 |
| VASP | r2scan+rvv10 | 600 | Hf8F32 | 11.664 | 4 | −635.54712 | 0.129 | 0.0127 |
| VASP | r2scan+rvv10 | 600 | Hf8F32 | 11.664 | 12 | −635.54594 | 0.142 | 0.0129 |
